# Local structure and the atoms' vibrations: Np5Ge4F28, polymorph F2

The nominal charges in Np5Ge4F28 are Np +4, Ge +2 and F -1.

Local structure and the atoms' vibrations of polymorph F2: near contacts, from PET-OMat's harmonic phonons
Polymorph F2's values are those of ordering F2-1 (P1, 37 atoms) alone. It stands for 100% of the weight at 300 K, which is its own and that of any other orderings that weren't calculated and are assigned to it. It is periodic, so disorder among the sites isn't included.
| Pair | Contacts in the primitive cell | Mean length (Å) | Static variance (Å²) | Thermal σ² at 20 K (Å²) | At 300 K | Range of lengths (Å) | Range of σ² at 300 K |
| --- | --- | --- | --- | --- | --- | --- | --- |
| Ge–F | 14 | 2.008 | 0.0180 | 0.0042 | 0.0115 | 1.806 to 2.344 | 0.0025 to 0.0354 |
| Np–F | 38 | 2.279 | 0.0087 | 0.0033 | 0.0071 | 2.070 to 2.572 | 0.0025 to 0.0316 |

The atoms' vibrations in F2, where β is the reduced partition function ratio for a nominal isotope one unit heavier than the element's mean mass
| Element | Kinetic energy at 300 K (meV) | Mean force constant (N/m) | 1000 ln β per mass unit at 300 K | At 600 K |
| --- | --- | --- | --- | --- |
| F | 43.74 | 79 | 9.60 | 2.49 |
| Ge | 41.66 | 174 | 1.51 | 0.39 |
| Np | 40.48 | 330 | not calculated | not calculated |

Limits and warnings
The motion is harmonic, so the peaks are symmetric. These values have no error bar of their own.
For these phonons DFT's structure of F2 was relaxed afresh in PET-OMat, which changed it by 11.0% in volume and up to 0.62 Å in an atom's place. The phonons are those of the result, which can differ from the search's structure too.
The potential has no spins, so magnetic order, its heat capacity and its coupling to the lattice are left out.
In F2 46% of the rms force at 300 K isn't harmonic, so its values at that temperature and above are rough.
No separate long-range electric term is added to the phonons, so the splitting of longitudinal from transverse optical modes is missing at Γ and rough near it.

Potential
The potential here is PET-OMat (pet-omat-s v1.0.0), an open one that learned PBE and covers these elements. It has no spin–orbit coupling, and no bar covers that. Np is given a mass of 237.05, and the heat and damage of radioactive decay are left out.

Wall time and hardware
The phonons, the pair distributions and the neutron spectra together, in PET-OMat, for F2 (37 atoms in the cell): 170 s on 60 CPU cores, of which the potential used 32.
